# Powder patterns and thermal motion: In2Ni3Si3, polymorph S5

DFT here is VASP in r²SCAN+rVV10.

The nominal charges in In2Ni3Si3 are In +3, Ni +2 and Si -4.

Conventional cell of polymorph S5 at 300 K, from DFT's static cell and the learned potential's expansion by zero-point and thermal motion together
| Space group | a (Å) | b | c | α (°) | β | γ |
| --- | --- | --- | --- | --- | --- | --- |
| C2/m | 27.195 | 3.786 | 4.761 | 90.0 | 91.9 | 90.0 |

Its highest X-ray peaks from 2θ = 3.1° to 70°, simulated for a wavelength of 1.5406 Å and lines 0.12° wide, each given by the reflection that adds the most at its top, and how far the learned potential's own cell would shift that
| h k l | d (Å) | 2θ (°) | Peak's height (highest = 100) | Shift in 2θ (°) |
| --- | --- | --- | --- | --- |
| 1 1 −1 | 2.952 | 30.26 | 80 | −0.09 |
| 1 1 1 | 2.939 | 30.39 | 99 | −0.08 |
| 10 0 0 | 2.718 | 32.93 | 71 | 0.38 |
| 11 1 0 | 2.069 | 43.71 | 86 | 0.35 |
| 5 1 −2 | 1.906 | 47.67 | 100 | −0.13 |
| 0 2 0 | 1.893 | 48.03 | 72 | −0.06 |

Mean square displacements in S5 at 300 K, in the learned potential (Å²)
| Si | Ni | In |
| --- | --- | --- |
| 0.0069 | 0.0083 | 0.0143 |

Limits and warnings
Texture, absorption, anomalous scattering and diffuse scattering are left out.
Neutrons are strongly absorbed by natural In, and that absorption is left out.
In S5 46% of the rms force at 600 K isn't harmonic, so its values at that temperature and above are rough.
No separate long-range electric term is added to the phonons, so the splitting of longitudinal from transverse optical modes is missing at Γ and rough near it.


DFT did not finish relaxing S5, so its peaks' angles, and their shifts in the learned potential's cell, are for a cell that isn't
  at DFT's minimum.